# Adsorption in HSE06 for F1-1: TbNd2Zr3

Its self-consistent runs, the preliminary ones and those for corrections included. Energies and band edges depend on the cutoff and k-points, and different programs and functionals share no zero. A gap that is reported also takes in k-points off these meshes
| Program | Functional | Cutoff (eV) | Cell | Å³/atom | k-points | Energy (eV) | Band edges on its mesh (eV) | Pressure (GPa) | Largest force (eV/Å) |
| --- | --- | --- | --- | --- | --- | --- | --- | --- | --- |
| Our DFT code | pbesol (4f in the core) | 500 | Nd8Tb4Zr12 | 28.760 | 8 | −133839.86222 |  | −2.297 | 0.1516 |
| Our DFT code | pbesol (4f in the core) | 500 | Nd8Tb4Zr12 | 27.586 | 21 | −133840.11949 |  | 0.001 | 0.0046 |
| Our DFT code | pbesol (4f in the core) | 500 | Nd8Tb4Zr12 | 27.586 | 42 | −133840.12082 |  | −0.002 | 0.0147 |
| Our DFT code | pbesol (4f in the core) | 500 | Tb4Zr12Nd8 | 42.722 | 16 | −133837.28099 |  | −0.214 | 0.0910 |
| Our DFT code | pbesol (4f in the core) | 500 | Tb4Zr12Nd8H1 | 41.013 | 9 | −133853.78880 |  | −0.316 | 0.5989 |
| Our DFT code | pbesol (4f in the core) | 500 | Tb4Zr12Nd8 | 42.722 | 9 | −133837.29758 |  | −0.218 | 0.1022 |
| Our DFT code | pbesol (4f in the core) | 500 | Tb4Zr12Nd8H1 | 41.013 | 10 | −133853.69272 |  | −0.244 | 0.3960 |
| Our DFT code | pbesol (4f in the core) | 500 | Tb4Zr12Nd8H1 | 41.013 | 10 | −133853.69526 |  | −0.248 | 0.4011 |
| Our DFT code | pbesol (4f in the core) | 500 | Tb4Zr12Nd8H1 | 41.013 | 9 | −133853.79618 |  | −0.319 | 0.1080 |
| Our DFT code | pbesol (4f in the core) | 500 | Tb4Zr12Nd8 | 42.722 | 9 | −133837.27904 |  | −0.223 | 0.1062 |
| Our DFT code | pbesol (4f in the core) | 500 | Tb4Zr12Nd8H1 | 41.013 | 13 | −133853.70469 |  | −0.259 | 0.1195 |
| Our DFT code | pbesol (4f in the core) | 500 | Tb4Zr12Nd8H1 | 41.013 | 13 | −133853.70445 |  | −0.261 | 0.1134 |
| Our DFT code | pbesol (4f in the core) | 500 | Tb4Zr12Nd8H1 | 41.013 | 25 | −133853.78979 |  | −0.315 | 0.0883 |
| Our DFT code | pbesol (4f in the core) | 500 | Tb4Zr12Nd8 | 42.722 | 25 | −133837.27095 |  | −0.217 | 0.0878 |
| Our DFT code | pbesol | 500 | H2 | 975.000 | 1 | −31.22201 | −10.1241 −0.0913 | −0.000 | 0.0100 |
| Our DFT code | hse06+d4 (4f in the core) | 420 | Tb4Zr12Nd8 | 42.722 | 9 | −108960.17361 |  |  | 0.4821 |
| Our DFT code | hse06+d4 (4f in the core) | 420 | Tb4Zr12Nd8H1 | 41.013 | 9 | −108977.21112 |  |  | 0.4820 |
| Our DFT code | pbesol (4f in the core) | 500 | Tb4Zr12Nd8H1 | 41.013 | 9 | −133853.83353 |  |  | 0.1003 |
| Our DFT code | pbesol (4f in the core) | 500 | Tb4Zr12Nd8H1 | 41.013 | 25 | −133853.78979 |  |  | 0.0883 |
| Our DFT code | pbesol (4f in the core) | 500 | Tb4Zr12Nd8 | 42.722 | 9 | −133837.29758 |  |  | 0.1022 |
| Our DFT code | pbesol (4f in the core) | 500 | Tb4Zr12Nd8 | 42.722 | 25 | −133837.27095 |  |  | 0.0878 |
| Our DFT code | hse06+d4 | 420 | H2 | 975.000 | 1 | −31.79347 | −11.4718 −0.0809 |  | 0.4804 |
